# Phonons of Te in DFT: SrSn3PbTe9

Calculated with VASP (r²SCAN+rVV10) and phonopy.

## The displacements

| Run | Atom | Displacement (Å) | Energy above the undisplaced cell (meV) | Restoring force over displacement (eV/Å²) | Electronic steps |
| --- | --- | --- | --- | --- | --- |
| 1 | Te 1 | 0.0083 0.0144 −0.0110 | 0.98 | 3.456 | 9 |
| 2 | Te 1 | 0.0167 0.0000 0.0110 | 0.69 | 4.798 | 8 |
| 3 | Te 1 | 0.0083 −0.0144 −0.0110 | 0.42 | 4.952 | 9 |
| 4 | Te 1 | −0.0083 −0.0144 0.0110 | 0.38 | 3.426 | 9 |
| 5 | Te 1 | −0.0167 0.0000 −0.0110 | 1.17 | 4.569 | 9 |
| 6 | Te 1 | −0.0083 0.0144 0.0110 | 1.49 | 4.712 | 9 |

## The run that the report quotes

```
DAV:   3    -0.908831677795E+03    0.32503E-02   -0.57933E-02  2808   0.531E-01    0.232E+00
DAV:   4    -0.908833409866E+03   -0.17321E-02   -0.94897E-03  2608   0.215E-01    0.203E-01
DAV:   5    -0.908833283063E+03    0.12680E-03   -0.86964E-04  2560   0.582E-02    0.166E-01
DAV:   6    -0.908833234950E+03    0.48112E-04   -0.22129E-04  2592   0.308E-02    0.967E-02
DAV:   7    -0.908833245140E+03   -0.10190E-04   -0.97732E-05  2512   0.191E-02    0.182E-02
DAV:   8    -0.908833249139E+03   -0.39996E-05   -0.10696E-05  2432   0.631E-03    0.247E-02
DAV:   9    -0.908833249715E+03   -0.57581E-06   -0.30864E-07  1224   0.141E-03
   1 F= -.90883325E+03 E0= -.90883325E+03  d E =-.996254E-15
```

```
  FREE ENERGIE OF THE ION-ELECTRON SYSTEM (eV)
  ---------------------------------------------------
  free  energy   TOTEN  =      -908.83324972 eV

  energy  without entropy=     -908.83324972  energy(sigma->0) =     -908.83324972
 POSITION                                       TOTAL-FORCE (eV/Angst)
 -----------------------------------------------------------------------------------
      8.38544      1.01248     -9.91988        -0.015967      0.044983      0.059453
      8.37711     -6.74133     -3.96354         0.016954     -0.029389     -0.000853
      8.37711      1.02692      1.98176         0.014835     -0.028951      0.000366
      3.89211      1.02692     -3.96354         0.014185     -0.030592      0.000910
     10.61961     -2.85721      1.98176         0.019374     -0.031908      0.000917
      6.13461     -2.85721     -3.96354         0.014566     -0.029600      0.001548
     10.61961     -2.85721     -3.96354         0.015091     -0.028603     -0.000245
     15.10461     -2.85721     -3.96354         0.012865     -0.030409      0.001231
      8.37711      1.02692     -3.96354         0.014396     -0.028534     -0.000646
     12.86211      1.02692     -3.96354         0.016278     -0.030080     -0.000264
      6.13461      4.91104     -3.96354         0.017730     -0.033444      0.001642
     10.61961      4.91104     -3.96354         0.015266     -0.030245     -0.000631
     10.15579     -0.00000     -7.92706        -0.013140     -0.013845      0.003165
     14.64079     -0.00000     -7.92706        -0.036466      0.002721     -0.001960
     10.15579     -0.00000      3.96354        -0.022903      0.004394     -0.011108
      5.67079     -0.00000     -1.98176        -0.031912      0.002369     -0.000304
      7.91329      3.88412     -7.92706        -0.034726     -0.002132     -0.003688
      7.91329     -3.88413     -1.98176        -0.031691      0.002096      0.001001
     12.39829     -3.88413     -1.98176        -0.034966      0.000770      0.001089
      7.91329     -3.88413     -7.92706        -0.032474      0.002921     -0.000512
     10.15579      0.00000     -1.98176        -0.032819      0.001881     -0.000338
     14.64079      0.00000     -1.98176        -0.034604     -0.000136     -0.002807
      7.91329      3.88413     -1.98176        -0.033116      0.001883     -0.000802
     12.39829      3.88413     -1.98176        -0.033063     -0.000706     -0.003038
      6.13461     -4.91104     -5.94530         0.021785      0.028431     -0.002695
      6.13461      2.85721      0.00000         0.017910      0.027203      0.000527
     10.61961      2.85721      0.00000         0.017351      0.028216     -0.000834
      6.13461      2.85721     -5.94530         0.019832      0.030533     -0.001903
     12.86211     -1.02692      0.00000         0.019230      0.029138     -0.000069
      8.37711     -1.02692     -5.94530         0.015044      0.026811      0.000756
     12.86211     -1.02692     -5.94530         0.018365      0.029148      0.002525
     12.86211      6.74133      0.00000         0.019081     -0.029410     -0.039931
     10.61961      2.85721     -5.94530         0.017320      0.030098      0.000690
     10.61961     -4.91104     -0.00000         0.017599      0.029998     -0.002452
      3.89211     -1.02692      0.00000         0.016050      0.026374     -0.000212
      8.37711     -1.02692      0.00000         0.016743      0.028016     -0.000531
 -----------------------------------------------------------------------------------
    total drift:                               -0.000045     -0.000084     -0.000016
```

## Frequencies at the wave vectors that the supercell holds, in THz

(0.333, −0.167, 0.333): 1.05 1.27 1.48 2.31 2.40 2.80 3.94 4.10 4.33

(0.500, 0.500, 0.000): 1.26 1.39 1.55 2.13 2.66 2.74 3.92 4.12 4.42

(−0.333, −0.333, −0.333): 1.41 1.56 1.70 2.33 2.44 2.71 3.90 4.04 4.28

Further known sources of error: the form of the fit or interpolation.
